# The study of a defect for S8: PoPtO3

Its self-consistent runs, the preliminary ones and those for corrections included. Energies and band edges depend on the cutoff and k-points, and different programs and functionals share no zero. A gap that is reported also takes in k-points off these meshes. More runs aren't shown, and the results use them
| Program | Functional | Cutoff (eV) | Cell | Å³/atom | k-points | Energy (eV) | Band edges on its mesh (eV) | Pressure (GPa) | Largest force (eV/Å) |
| --- | --- | --- | --- | --- | --- | --- | --- | --- | --- |
| Our DFT code | r2scan+rvv10 | 500 | Pt4Po4O12 | 13.744 | 14 | −124547.79348 | 13.0624 14.2525 | −0.462 | 0.0559 |
| VASP | r2scan+rvv10 | 420 | Bi2 | 36.734 | 85 | −116.42882 |  | −0.655 | 0.0733 |
| VASP | r2scan+rvv10 | 420 | Pt1 | 15.293 | 120 | −51.34876 |  | −1.161 | 0.0000 |
| Our DFT code | r2scan+rvv10 (spin) | 500 | Pt6O8 | 12.548 | 8 | −79736.52355 |  | −3.067 | 0.0000 |
| Our DFT code | r2scan+rvv10 | 500 | Pt6O8 | 12.393 | 10 | −79736.40026 |  | 0.147 | 0.0000 |
| Our DFT code | r2scan+rvv10 (spin) | 420 | Pt6O8 | 12.393 | 10 | −79736.48803 |  | −0.019 | 0.0000 |
| Our DFT code | r2scan+rvv10 | 420 | Pt6O8 | 12.393 | 10 | −79736.48288 |  | −0.020 | 0.0000 |
| Our DFT code | r2scan+rvv10 (spin) | 420 | Pt6O8 | 12.393 | 16 | −79736.48288 |  | −0.018 | 0.0000 |
| Our DFT code | r2scan+rvv10 (spin) | 420 | Pt6O8 | 12.393 | 20 | −79736.48806 |  | −0.019 | 0.0000 |
| Our DFT code | r2scan+rvv10 | 500 | Pt6O8 | 12.393 | 28 | −79736.49454 |  | 0.049 | 0.0000 |
| Our DFT code | r2scan+rvv10 (spin) | 500 | Bi2Pt4O8 | 12.724 | 14 | −79488.75498 |  | −1.934 | 0.0594 |
| Our DFT code | r2scan+rvv10 | 500 | Bi2Pt4O8 | 12.588 | 21 | −79488.70221 |  | −0.052 | 0.0265 |
| Our DFT code | r2scan+rvv10 (spin) | 420 | Bi2Pt4O8 | 12.588 | 21 | −79488.65260 |  | −0.039 | 0.0269 |
| Our DFT code | r2scan+rvv10 | 420 | Bi2Pt4O8 | 12.588 | 21 | −79488.65260 |  | −0.036 | 0.0263 |
| Our DFT code | r2scan+rvv10 (spin) | 420 | Bi2Pt4O8 | 12.588 | 63 | −79488.65260 |  | −0.039 | 0.0269 |
| Our DFT code | r2scan+rvv10 (spin) | 420 | Bi2Pt4O8 | 12.588 | 39 | −79488.65260 |  | −0.039 | 0.0269 |
| Our DFT code | r2scan+rvv10 | 500 | Bi2Pt4O8 | 12.588 | 87 | −79488.74633 |  | 0.074 | 0.0289 |

Its other runs
| Program | Run | Functional | Cutoff or basis | Atoms | k-mesh | Charge | Energy (eV) | Levels round the gap (eV) |
| --- | --- | --- | --- | --- | --- | --- | --- | --- |
| VASP | supercell | pbesol | 300 eV | 80 | one point |  | −479.35971 | 6.735 6.861 7.943 8.280 |
| VASP | supercell | pbesol | 300 eV | 80 | one point | -1 | −473.50947 | 6.761 6.917 7.960 8.243 |
| VASP | supercell | pbesol | 300 eV | 80 | one point | +1 | −487.32110 | 6.699 6.726 6.900 7.980 |
| VASP | supercell | pbesol | 300 eV | 80 | one point | +1 | −487.32130 | 6.700 6.726 6.904 7.979 |
| VASP | supercell | pbesol | 300 eV | 80 | one point | +1 | −487.32009 | 6.700 6.727 6.905 7.978 |
| VASP | supercell | pbesol | 300 eV | 80 | one point |  | −480.43558 | 6.717 6.870 7.966 8.241; 6.719 6.761 6.936 7.977 |
| VASP | supercell | pbesol | 300 eV | 80 | one point |  | −480.43561 | 6.716 6.867 7.963 8.242; 6.718 6.760 6.933 7.974 |
| VASP | supercell | r2scan+rvv10 | 420 eV | 80 | one point |  | −2110.32133 | 6.251 6.373 7.876 8.254 |
| VASP | supercell | r2scan+rvv10 | 420 eV | 80 | one point | -1 | −2103.27752 | 6.281 6.456 7.887 8.214 |
| VASP | supercell | r2scan+rvv10 | 420 eV | 80 | one point | +1 | −2116.17751 | 6.228 6.252 6.444 7.906 |
| VASP | supercell | r2scan+rvv10 | 420 eV | 80 | one point |  | −2109.76393 | 6.225 6.375 7.891 8.215; 6.247 6.292 6.499 7.902 |
| VASP | supercell distorted for a carrier | pbesol | 300 eV | 80 | one point | -1 | −473.39720 | 6.797 7.110 7.972 8.242 |
| VASP | supercell distorted for a carrier | pbesol | 300 eV | 80 | one point | -1 | −473.36534 | 6.802 7.138 7.973 8.244 |
| VASP | supercell distorted for a carrier | pbesol | 300 eV | 80 | one point | -1 | −473.29399 | 6.817 7.186 7.979 8.241 |
| VASP | supercell distorted for a carrier | pbesol | 300 eV | 80 | one point | -1 | −473.39712 | 6.802 7.109 7.973 8.243 |
| VASP | supercell distorted for a carrier | r2scan+rvv10 | 420 eV | 80 | one point | -1 | −2103.13315 | 6.328 6.715 7.893 8.206 |
| VASP | supercell | pbesol | 300 eV | 80 | one point | -1 | −473.50952 | 6.763 6.921 7.960 8.244 |
